# Tests for magnetic moments: Na3Li3In3Ga3Cu4C4

The nominal charges in Na3Li3In3Ga3Cu4C4 are Na +1, Li +1, In +1, Ga +1, Cu +1 and C -4.

Our DFT code, spin-polarised r²SCAN, polymorph F1 (state F1-1), seeded moments: parallel (some lines and columns)
Crystal: 60 atoms, lattice volume = 990.992 Å³
Starting moments: Σ|m| = 60 μB on 60 of 60 sites
SCF iter   1: F=-182332.755121 eV  dr2=1.61e2  M=4.988 μB ∫|m|=7.130 μB
SCF iter   2: F=-182442.555872 eV  dr2=1.83e1  M=1.511 μB ∫|m|=3.574 μB
SCF iter  12: F=-182459.016345 eV  dr2=1.38e-3  M=0.130 μB ∫|m|=0.206 μB
SCF iter  23: F=-182459.017443 eV  dr2=7.53e-9  M=0.001 μB ∫|m|=0.001 μB
SCF converged after 23 iterations
Magnetization: 0.0005 μB (309.0003 up, 308.9997 down)
Absolute magnetization: 0.0007 μB (∫|ρ↑−ρ↓|, with the PAW one-centre terms)
E sigma→0 (E₀):  -182459.011891 eV

Our DFT code, spin-polarised r²SCAN, polymorph F1 (state F1-1), seeded moments: opposed 1 (some lines and columns)
Crystal: 60 atoms, lattice volume = 990.992 Å³
Starting moments: Σ|m| = 60 μB on 60 of 60 sites
SCF iter   1: F=-182345.546390 eV  dr2=1.48e2  M=0.674 μB ∫|m|=10.650 μB
SCF iter   2: F=-182441.527804 eV  dr2=1.88e1  M=0.067 μB ∫|m|=6.868 μB
SCF iter  12: F=-182459.015348 eV  dr2=4.21e-3  M=0.016 μB ∫|m|=0.145 μB
SCF iter  23: F=-182459.017443 eV  dr2=5.16e-9  M=0.000 μB ∫|m|=0.000 μB
SCF converged after 23 iterations
Magnetization: 0.0001 μB (309.0000 up, 309.0000 down)
Absolute magnetization: 0.0002 μB (∫|ρ↑−ρ↓|, with the PAW one-centre terms)
E sigma→0 (E₀):  -182459.011891 eV

Our DFT code, spin-polarised r²SCAN, polymorph F1 (state F1-1), seeded moments: opposed 2 (some lines and columns)
Crystal: 60 atoms, lattice volume = 990.992 Å³
Starting moments: Σ|m| = 60 μB on 60 of 60 sites
SCF iter   1: F=-182345.022413 eV  dr2=1.48e2  M=-0.132 μB ∫|m|=9.538 μB
SCF iter   2: F=-182444.267197 eV  dr2=1.68e1  M=-0.299 μB ∫|m|=5.879 μB
SCF iter  14: F=-182459.015200 eV  dr2=1.45e-3  M=0.027 μB ∫|m|=0.178 μB
SCF iter  27: F=-182459.017443 eV  dr2=5.94e-9  M=0.000 μB ∫|m|=0.000 μB
SCF converged after 27 iterations
Magnetization: 0.0001 μB (309.0000 up, 309.0000 down)
Absolute magnetization: 0.0004 μB (∫|ρ↑−ρ↓|, with the PAW one-centre terms)
E sigma→0 (E₀):  -182459.011891 eV

Fixed total moments in r²SCAN, polymorph F1 (state F1-1)
M (μB a cell)  E (eV)         above M = 0 (meV a cell)
1.5            -182458.88995  121.94
3.0            -182458.5593   452.59
6.0            -182457.19393  1817.96
12.0           -182452.61956  6392.33
24.0           -182437.76212  21249.77

Our DFT code, spin-polarised r²SCAN, polymorph F1-11, seeded moments: parallel (some lines and columns)
Crystal: 60 atoms, lattice volume = 991.278 Å³
Starting moments: Σ|m| = 60 μB on 60 of 60 sites
SCF iter   1: F=-182327.985489 eV  dr2=1.65e2  M=5.132 μB ∫|m|=7.197 μB
SCF iter   2: F=-182444.559516 eV  dr2=1.66e1  M=1.641 μB ∫|m|=3.646 μB
SCF iter  16: F=-182459.010104 eV  dr2=4.44e-4  M=0.075 μB ∫|m|=0.098 μB
SCF iter  31: F=-182459.010322 eV  dr2=4.62e-10  M=0.004 μB ∫|m|=0.004 μB
SCF converged after 31 iterations
Magnetization: 0.0036 μB (309.0018 up, 308.9982 down)
Absolute magnetization: 0.0044 μB (∫|ρ↑−ρ↓|, with the PAW one-centre terms)
E sigma→0 (E₀):  -182459.002219 eV

Our DFT code, spin-polarised r²SCAN, polymorph F1-11, seeded moments: opposed 1 (some lines and columns)
Crystal: 60 atoms, lattice volume = 991.278 Å³
Starting moments: Σ|m| = 60 μB on 60 of 60 sites
SCF iter   1: F=-182344.886434 eV  dr2=1.48e2  M=0.017 μB ∫|m|=10.304 μB
SCF iter   2: F=-182442.926303 eV  dr2=1.76e1  M=0.122 μB ∫|m|=6.572 μB
SCF iter  15: F=-182459.009737 eV  dr2=8.58e-4  M=0.016 μB ∫|m|=0.060 μB
SCF iter  28: F=-182459.010322 eV  dr2=3.61e-9  M=0.001 μB ∫|m|=0.001 μB
SCF converged after 28 iterations
Magnetization: 0.0011 μB (309.0005 up, 308.9995 down)
Absolute magnetization: 0.0013 μB (∫|ρ↑−ρ↓|, with the PAW one-centre terms)
E sigma→0 (E₀):  -182459.002219 eV

Our DFT code, spin-polarised r²SCAN, polymorph F1-11, seeded moments: opposed 2 (some lines and columns)
Crystal: 60 atoms, lattice volume = 991.278 Å³
Starting moments: Σ|m| = 60 μB on 60 of 60 sites
SCF iter   1: F=-182345.127890 eV  dr2=1.48e2  M=-0.402 μB ∫|m|=9.434 μB
SCF iter   2: F=-182442.011850 eV  dr2=1.84e1  M=0.134 μB ∫|m|=5.761 μB
SCF iter  14: F=-182459.005994 eV  dr2=3.59e-3  M=0.002 μB ∫|m|=0.244 μB
SCF iter  27: F=-182459.010322 eV  dr2=7.07e-9  M=0.001 μB ∫|m|=0.001 μB
SCF converged after 27 iterations
Magnetization: 0.0007 μB (309.0003 up, 308.9997 down)
Absolute magnetization: 0.0010 μB (∫|ρ↑−ρ↓|, with the PAW one-centre terms)
E sigma→0 (E₀):  -182459.002219 eV

Fixed total moments in r²SCAN, polymorph F1-11
M (μB a cell)  E (eV)         above M = 0 (meV a cell)
1.5            -182458.90866  93.56
3.0            -182458.5882   414.02
6.0            -182457.23385  1768.36
12.0           -182452.7486   6253.62
24.0           -182437.80982  21192.40

Our DFT code, spin-polarised r²SCAN, polymorph F1-15, seeded moments: parallel (some lines and columns)
Crystal: 60 atoms, lattice volume = 1003.516 Å³
Starting moments: Σ|m| = 60 μB on 60 of 60 sites
SCF iter   1: F=-182335.859256 eV  dr2=1.57e2  M=5.209 μB ∫|m|=7.261 μB
SCF iter   2: F=-182444.608840 eV  dr2=1.69e1  M=1.693 μB ∫|m|=3.681 μB
SCF iter  12: F=-182459.116293 eV  dr2=1.18e-3  M=0.131 μB ∫|m|=0.231 μB
SCF iter  22: F=-182459.117594 eV  dr2=6.75e-9  M=-0.000 μB ∫|m|=0.000 μB
SCF converged after 22 iterations
Magnetization: -0.0002 μB (308.9999 up, 309.0001 down)
Absolute magnetization: 0.0004 μB (∫|ρ↑−ρ↓|, with the PAW one-centre terms)
E sigma→0 (E₀):  -182459.111308 eV

Our DFT code, spin-polarised r²SCAN, polymorph F1-15, seeded moments: opposed 1 (some lines and columns)
Crystal: 60 atoms, lattice volume = 1003.516 Å³
Starting moments: Σ|m| = 60 μB on 60 of 60 sites
SCF iter   1: F=-182351.385154 eV  dr2=1.41e2  M=0.002 μB ∫|m|=10.335 μB
SCF iter   2: F=-182439.298495 eV  dr2=2.10e1  M=-0.118 μB ∫|m|=6.503 μB
SCF iter  14: F=-182459.116524 eV  dr2=9.78e-4  M=0.019 μB ∫|m|=0.129 μB
SCF iter  27: F=-182459.117594 eV  dr2=1.90e-9  M=0.000 μB ∫|m|=0.000 μB
SCF converged after 27 iterations
Magnetization: 0.0001 μB (309.0000 up, 309.0000 down)
Absolute magnetization: 0.0004 μB (∫|ρ↑−ρ↓|, with the PAW one-centre terms)
E sigma→0 (E₀):  -182459.111309 eV

Our DFT code, spin-polarised r²SCAN, polymorph F1-15, seeded moments: opposed 2 (some lines and columns)
Crystal: 60 atoms, lattice volume = 1003.516 Å³
Starting moments: Σ|m| = 60 μB on 60 of 60 sites
SCF iter   1: F=-182351.917743 eV  dr2=1.41e2  M=-0.199 μB ∫|m|=9.477 μB
SCF iter   2: F=-182442.353046 eV  dr2=1.84e1  M=0.051 μB ∫|m|=5.801 μB
SCF iter  12: F=-182459.116924 eV  dr2=1.19e-3  M=0.020 μB ∫|m|=0.103 μB
SCF iter  23: F=-182459.117594 eV  dr2=2.35e-9  M=-0.000 μB ∫|m|=0.000 μB
SCF converged after 23 iterations
Magnetization: -0.0000 μB (309.0000 up, 309.0000 down)
Absolute magnetization: 0.0002 μB (∫|ρ↑−ρ↓|, with the PAW one-centre terms)
E sigma→0 (E₀):  -182459.111308 eV

Fixed total moments in r²SCAN, polymorph F1-15
M (μB a cell)  E (eV)         above M = 0 (meV a cell)
1.5            -182459.00055  110.76
3.0            -182458.66419  447.12
6.0            -182457.40872  1702.58
12.0           -182452.99673  6114.58
24.0           -182437.9645   21146.81

Our DFT code, spin-polarised r²SCAN, polymorph S11, seeded moments: parallel (some lines and columns)
Crystal: 60 atoms, lattice volume = 1011.982 Å³
Starting moments: Σ|m| = 60 μB on 60 of 60 sites
SCF iter   1: F=-182351.406446 eV  dr2=1.42e2  M=4.667 μB ∫|m|=7.092 μB
SCF iter   2: F=-182442.218939 eV  dr2=1.91e1  M=1.900 μB ∫|m|=3.711 μB
SCF iter  13: F=-182458.846800 eV  dr2=2.25e-3  M=0.000 μB ∫|m|=0.026 μB
SCF iter  24: F=-182458.847490 eV  dr2=6.06e-9  M=0.000 μB ∫|m|=0.000 μB
SCF converged after 24 iterations
Magnetization: 0.0000 μB (309.0000 up, 309.0000 down)
Absolute magnetization: 0.0002 μB (∫|ρ↑−ρ↓|, with the PAW one-centre terms)
E sigma→0 (E₀):  -182458.847319 eV

Our DFT code, spin-polarised r²SCAN, polymorph S11, seeded moments: opposed 1 (some lines and columns)
Crystal: 60 atoms, lattice volume = 1011.982 Å³
Starting moments: Σ|m| = 60 μB on 60 of 60 sites
SCF iter   1: F=-182353.123482 eV  dr2=1.40e2  M=-0.587 μB ∫|m|=10.342 μB
SCF iter   2: F=-182441.888220 eV  dr2=1.90e1  M=-0.002 μB ∫|m|=6.618 μB
SCF iter  13: F=-182458.846047 eV  dr2=1.26e-4  M=-0.000 μB ∫|m|=0.189 μB
SCF iter  25: F=-182458.847490 eV  dr2=1.11e-9  M=0.000 μB ∫|m|=0.000 μB
SCF converged after 25 iterations
Magnetization: 0.0000 μB (309.0000 up, 309.0000 down)
Absolute magnetization: 0.0002 μB (∫|ρ↑−ρ↓|, with the PAW one-centre terms)
E sigma→0 (E₀):  -182458.847319 eV

Our DFT code, spin-polarised r²SCAN, polymorph S11, seeded moments: opposed 2 (some lines and columns)
Crystal: 60 atoms, lattice volume = 1011.982 Å³
Starting moments: Σ|m| = 60 μB on 60 of 60 sites
SCF iter   1: F=-182352.803104 eV  dr2=1.41e2  M=0.252 μB ∫|m|=9.528 μB
SCF iter   2: F=-182443.141410 eV  dr2=1.81e1  M=-0.001 μB ∫|m|=5.822 μB
SCF iter  14: F=-182458.846906 eV  dr2=7.64e-5  M=0.000 μB ∫|m|=0.100 μB
SCF iter  27: F=-182458.847490 eV  dr2=8.24e-11  M=-0.000 μB ∫|m|=0.000 μB
SCF converged after 27 iterations
Magnetization: -0.0000 μB (309.0000 up, 309.0000 down)
Absolute magnetization: 0.0002 μB (∫|ρ↑−ρ↓|, with the PAW one-centre terms)
E sigma→0 (E₀):  -182458.847319 eV

Fixed total moments in r²SCAN, polymorph S11
M (μB a cell)  E (eV)         above M = 0 (meV a cell)
1.5            -182458.68408  163.24
3.0            -182458.38384  463.48
6.0            -182457.42431  1423.01
12.0           -182452.95219  5895.13
24.0           -182437.89687  20950.45

Our DFT code, spin-polarised r²SCAN, polymorph S12, seeded moments: parallel (some lines and columns)
Crystal: 60 atoms, lattice volume = 1011.982 Å³
Starting moments: Σ|m| = 60 μB on 60 of 60 sites
SCF iter   1: F=-182344.213449 eV  dr2=1.50e2  M=4.459 μB ∫|m|=7.001 μB
SCF iter   2: F=-182444.454481 eV  dr2=1.81e1  M=1.842 μB ∫|m|=3.758 μB
SCF iter  14: F=-182459.022121 eV  dr2=1.38e-3  M=-0.004 μB ∫|m|=0.062 μB
SCF iter  26: F=-182459.022959 eV  dr2=3.02e-9  M=-0.000 μB ∫|m|=0.000 μB
SCF converged after 26 iterations
Magnetization: -0.0000 μB (309.0000 up, 309.0000 down)
Absolute magnetization: 0.0002 μB (∫|ρ↑−ρ↓|, with the PAW one-centre terms)
E sigma→0 (E₀):  -182459.018171 eV

Our DFT code, spin-polarised r²SCAN, polymorph S12, seeded moments: opposed 1 (some lines and columns)
Crystal: 60 atoms, lattice volume = 1011.982 Å³
Starting moments: Σ|m| = 60 μB on 60 of 60 sites
SCF iter   1: F=-182347.047850 eV  dr2=1.47e2  M=-0.116 μB ∫|m|=10.686 μB
SCF iter   2: F=-182439.351600 eV  dr2=2.15e1  M=-0.211 μB ∫|m|=6.873 μB
SCF iter  13: F=-182459.022128 eV  dr2=6.69e-4  M=0.002 μB ∫|m|=0.139 μB
SCF iter  24: F=-182459.022959 eV  dr2=1.55e-9  M=0.000 μB ∫|m|=0.000 μB
SCF converged after 24 iterations
Magnetization: 0.0000 μB (309.0000 up, 309.0000 down)
Absolute magnetization: 0.0002 μB (∫|ρ↑−ρ↓|, with the PAW one-centre terms)
E sigma→0 (E₀):  -182459.018171 eV

Our DFT code, spin-polarised r²SCAN, polymorph S12, seeded moments: opposed 2 (some lines and columns)
Crystal: 60 atoms, lattice volume = 1011.982 Å³
Starting moments: Σ|m| = 60 μB on 60 of 60 sites
SCF iter   1: F=-182346.072329 eV  dr2=1.48e2  M=0.917 μB ∫|m|=9.242 μB
SCF iter   2: F=-182438.817491 eV  dr2=2.22e1  M=0.020 μB ∫|m|=5.377 μB
SCF iter  13: F=-182459.022704 eV  dr2=4.49e-4  M=0.006 μB ∫|m|=0.056 μB
SCF iter  25: F=-182459.022959 eV  dr2=3.03e-10  M=-0.000 μB ∫|m|=0.000 μB
SCF converged after 25 iterations
Magnetization: -0.0000 μB (309.0000 up, 309.0000 down)
Absolute magnetization: 0.0001 μB (∫|ρ↑−ρ↓|, with the PAW one-centre terms)
E sigma→0 (E₀):  -182459.018171 eV

Fixed total moments in r²SCAN, polymorph S12
M (μB a cell)  E (eV)         above M = 0 (meV a cell)
1.5            -182458.90236  115.81
3.0            -182458.49872  519.45
6.0            -182457.30944  1708.73
12.0           -182452.77618  6241.99
24.0           -182438.0366   20981.57

Our DFT code, spin-polarised r²SCAN, polymorph S13, seeded moments: parallel (some lines and columns)
Crystal: 60 atoms, lattice volume = 1004.865 Å³
Starting moments: Σ|m| = 60 μB on 60 of 60 sites
SCF iter   1: F=-182334.812899 eV  dr2=1.59e2  M=4.820 μB ∫|m|=7.154 μB
SCF iter   2: F=-182443.874633 eV  dr2=1.75e1  M=1.875 μB ∫|m|=3.731 μB
SCF iter  14: F=-182458.940288 eV  dr2=1.09e-3  M=-0.009 μB ∫|m|=0.053 μB
SCF iter  26: F=-182458.940903 eV  dr2=8.21e-9  M=0.000 μB ∫|m|=0.000 μB
SCF converged after 26 iterations
Magnetization: 0.0001 μB (309.0000 up, 309.0000 down)
Absolute magnetization: 0.0002 μB (∫|ρ↑−ρ↓|, with the PAW one-centre terms)
E sigma→0 (E₀):  -182458.936044 eV

Our DFT code, spin-polarised r²SCAN, polymorph S13, seeded moments: opposed 1 (some lines and columns)
Crystal: 60 atoms, lattice volume = 1004.865 Å³
Starting moments: Σ|m| = 60 μB on 60 of 60 sites
SCF iter   1: F=-182344.371580 eV  dr2=1.49e2  M=0.499 μB ∫|m|=10.293 μB
SCF iter   2: F=-182416.524447 eV  dr2=4.42e1  M=0.003 μB ∫|m|=6.361 μB
SCF iter  11: F=-182458.936110 eV  dr2=2.51e-3  M=-0.019 μB ∫|m|=0.378 μB
SCF iter  21: F=-182458.940903 eV  dr2=4.13e-8  M=0.000 μB ∫|m|=0.000 μB
SCF converged after 21 iterations
Magnetization: 0.0001 μB (309.0000 up, 309.0000 down)
Absolute magnetization: 0.0004 μB (∫|ρ↑−ρ↓|, with the PAW one-centre terms)
E sigma→0 (E₀):  -182458.936043 eV

Our DFT code, spin-polarised r²SCAN, polymorph S13, seeded moments: opposed 2 (some lines and columns)
Crystal: 60 atoms, lattice volume = 1004.865 Å³
Starting moments: Σ|m| = 60 μB on 60 of 60 sites
SCF iter   1: F=-182343.257513 eV  dr2=1.50e2  M=-0.055 μB ∫|m|=9.392 μB
SCF iter   2: F=-182443.131597 eV  dr2=1.78e1  M=0.027 μB ∫|m|=5.704 μB
SCF iter  13: F=-182458.939652 eV  dr2=1.53e-4  M=0.001 μB ∫|m|=0.154 μB
SCF iter  24: F=-182458.940903 eV  dr2=2.16e-9  M=-0.000 μB ∫|m|=0.000 μB
SCF converged after 24 iterations
Magnetization: -0.0000 μB (309.0000 up, 309.0000 down)
Absolute magnetization: 0.0001 μB (∫|ρ↑−ρ↓|, with the PAW one-centre terms)
E sigma→0 (E₀):  -182458.936044 eV

Fixed total moments in r²SCAN, polymorph S13
M (μB a cell)  E (eV)         above M = 0 (meV a cell)
1.5            -182458.829    107.04
3.0            -182458.49166  444.38
6.0            -182457.35372  1582.32
12.0           -182453.03745  5898.60
24.0           -182438.16154  20774.50

Our DFT code, spin-polarised r²SCAN, polymorph S16, seeded moments: parallel (some lines and columns)
Crystal: 60 atoms, lattice volume = 1002.290 Å³
Starting moments: Σ|m| = 60 μB on 60 of 60 sites
SCF iter   1: F=-182343.950119 eV  dr2=1.49e2  M=4.816 μB ∫|m|=7.139 μB
SCF iter   2: F=-182444.074274 eV  dr2=1.72e1  M=1.929 μB ∫|m|=3.753 μB
SCF iter  13: F=-182458.857059 eV  dr2=1.65e-4  M=0.010 μB ∫|m|=0.045 μB
SCF iter  24: F=-182458.857212 eV  dr2=2.02e-10  M=-0.000 μB ∫|m|=0.000 μB
SCF converged after 24 iterations
Magnetization: -0.0000 μB (309.0000 up, 309.0000 down)
Absolute magnetization: 0.0001 μB (∫|ρ↑−ρ↓|, with the PAW one-centre terms)
E sigma→0 (E₀):  -182458.854863 eV

Our DFT code, spin-polarised r²SCAN, polymorph S16, seeded moments: opposed 1 (some lines and columns)
Crystal: 60 atoms, lattice volume = 1002.290 Å³
Starting moments: Σ|m| = 60 μB on 60 of 60 sites
SCF iter   1: F=-182347.380395 eV  dr2=1.46e2  M=1.008 μB ∫|m|=10.450 μB
SCF iter   2: F=-182441.026821 eV  dr2=1.92e1  M=0.004 μB ∫|m|=6.561 μB
SCF iter  13: F=-182458.855884 eV  dr2=1.43e-4  M=0.001 μB ∫|m|=0.179 μB
SCF iter  24: F=-182458.857212 eV  dr2=1.68e-9  M=0.000 μB ∫|m|=0.000 μB
SCF converged after 24 iterations
Magnetization: 0.0000 μB (309.0000 up, 309.0000 down)
Absolute magnetization: 0.0002 μB (∫|ρ↑−ρ↓|, with the PAW one-centre terms)
E sigma→0 (E₀):  -182458.854863 eV

Our DFT code, spin-polarised r²SCAN, polymorph S16, seeded moments: opposed 2 (some lines and columns)
Crystal: 60 atoms, lattice volume = 1002.290 Å³
Starting moments: Σ|m| = 60 μB on 60 of 60 sites
SCF iter   1: F=-182347.219685 eV  dr2=1.46e2  M=0.259 μB ∫|m|=8.719 μB
SCF iter   2: F=-182443.505523 eV  dr2=1.74e1  M=0.033 μB ∫|m|=5.026 μB
SCF iter  13: F=-182458.856591 eV  dr2=1.38e-4  M=0.002 μB ∫|m|=0.081 μB
SCF iter  24: F=-182458.857212 eV  dr2=1.28e-9  M=-0.000 μB ∫|m|=0.000 μB
SCF converged after 24 iterations
Magnetization: -0.0000 μB (309.0000 up, 309.0000 down)
Absolute magnetization: 0.0002 μB (∫|ρ↑−ρ↓|, with the PAW one-centre terms)
E sigma→0 (E₀):  -182458.854863 eV

Fixed total moments in r²SCAN, polymorph S16
M (μB a cell)  E (eV)         above M = 0 (meV a cell)
1.5            -182458.74538  109.49
3.0            -182458.43507  419.79
6.0            -182457.22296  1631.90
12.0           -182452.59575  6259.11
24.0           -182437.98326  20871.60

Our DFT code, spin-polarised r²SCAN, polymorph S7, seeded moments: parallel (some lines and columns)
Crystal: 60 atoms, lattice volume = 1007.526 Å³
Starting moments: Σ|m| = 60 μB on 60 of 60 sites
SCF iter   1: F=-182334.616483 eV  dr2=1.59e2  M=4.603 μB ∫|m|=7.146 μB
SCF iter   2: F=-182444.053886 eV  dr2=1.75e1  M=1.624 μB ∫|m|=3.664 μB
SCF iter  14: F=-182459.149272 eV  dr2=4.35e-5  M=0.004 μB ∫|m|=0.050 μB
SCF iter  26: F=-182459.149359 eV  dr2=1.91e-10  M=0.000 μB ∫|m|=0.000 μB
SCF converged after 26 iterations
Magnetization: 0.0000 μB (309.0000 up, 309.0000 down)
Absolute magnetization: 0.0005 μB (∫|ρ↑−ρ↓|, with the PAW one-centre terms)
E sigma→0 (E₀):  -182459.147999 eV

Our DFT code, spin-polarised r²SCAN, polymorph S7, seeded moments: opposed 1 (some lines and columns)
Crystal: 60 atoms, lattice volume = 1007.526 Å³
Starting moments: Σ|m| = 60 μB on 60 of 60 sites
SCF iter   1: F=-182342.886054 eV  dr2=1.51e2  M=0.707 μB ∫|m|=10.465 μB
SCF iter   2: F=-182415.597646 eV  dr2=4.52e1  M=0.211 μB ∫|m|=6.384 μB
SCF iter  13: F=-182459.148697 eV  dr2=2.90e-4  M=-0.000 μB ∫|m|=0.128 μB
SCF iter  25: F=-182459.149359 eV  dr2=1.18e-9  M=0.000 μB ∫|m|=0.000 μB
SCF converged after 25 iterations
Magnetization: 0.0000 μB (309.0000 up, 309.0000 down)
Absolute magnetization: 0.0002 μB (∫|ρ↑−ρ↓|, with the PAW one-centre terms)
E sigma→0 (E₀):  -182459.147999 eV

Our DFT code, spin-polarised r²SCAN, polymorph S7, seeded moments: opposed 2 (some lines and columns)
Crystal: 60 atoms, lattice volume = 1007.526 Å³
Starting moments: Σ|m| = 60 μB on 60 of 60 sites
SCF iter   1: F=-182343.218412 eV  dr2=1.50e2  M=-0.585 μB ∫|m|=8.860 μB
SCF iter   2: F=-182442.384187 eV  dr2=1.85e1  M=-0.071 μB ∫|m|=5.038 μB
SCF iter  12: F=-182459.148856 eV  dr2=7.07e-4  M=-0.004 μB ∫|m|=0.107 μB
SCF iter  22: F=-182459.149359 eV  dr2=7.98e-9  M=-0.000 μB ∫|m|=0.000 μB
SCF converged after 22 iterations
Magnetization: -0.0000 μB (309.0000 up, 309.0000 down)
Absolute magnetization: 0.0005 μB (∫|ρ↑−ρ↓|, with the PAW one-centre terms)
E sigma→0 (E₀):  -182459.147999 eV

Fixed total moments in r²SCAN, polymorph S7
M (μB a cell)  E (eV)         above M = 0 (meV a cell)
1.5            -182459.04626  101.74
3.0            -182458.63562  512.38
6.0            -182457.38176  1766.24
12.0           -182452.87916  6268.84
24.0           -182438.00742  21140.58
